# Ordering by a cluster expansion and Monte Carlo: Mn2NiHgO6

DFT here is VASP in r²SCAN+rVV10.

## The cells

The lattice of Mn2NiHgO6 (F3), in its primitive cell (Å, degrees and fractional coordinates), with the shared sites' fillings Mn 0.667, Ni 0.333
C2/m; a 5.018, b 5.018, c 17.441, α 93.8, β 93.8, γ 120.0
Mn/Ni 0.120 0.120 0.328
Hg 0.567 0.567 0.167
Mn/Ni 0.445 0.800 0.334
Mn/Ni 0.800 0.445 0.334
O 0.084 0.757 0.274
O 0.448 0.448 0.273
O 0.757 0.084 0.274
O 0.475 0.152 0.389
O 0.818 0.818 0.393
O 0.152 0.475 0.389
Mn/Ni 0.880 0.880 0.672
Hg 0.000 0.000 0.500
Mn/Ni 0.200 0.555 0.666
Mn/Ni 0.555 0.200 0.666
O 0.182 0.182 0.607
O 0.848 0.525 0.611
O 0.243 0.916 0.726
O 0.916 0.243 0.726
O 0.552 0.552 0.727
O 0.525 0.848 0.611
Mn/Ni 0.000 0.000 0.000
Hg 0.433 0.433 0.833
Mn/Ni 0.328 0.672 0.000
Mn/Ni 0.672 0.328 0.000
O 0.966 0.634 0.943
O 0.318 0.318 0.940
O 0.634 0.966 0.943
O 0.366 0.034 0.057
O 0.682 0.682 0.060
O 0.034 0.366 0.057

The last line of VASP's OSZICAR on the fine mesh, in eV for the primitive cell
O1, 30 atoms: 1 F= -.43004992E+03 E0= -.43004992E+03  d E =-.165892E-60  mag=    23.9995
O2, 30 atoms: 1 F= -.42991561E+03 E0= -.42991561E+03  d E =-.265657-107  mag=    24.0001
O3, 30 atoms: 1 F= -.42986558E+03 E0= -.42986558E+03  d E =-.324025E-15  mag=    23.9994
O4, 30 atoms: 1 F= -.42978798E+03 E0= -.42978798E+03  d E =-.573182E-23  mag=    23.9991
O5, 30 atoms: 1 F= -.42977914E+03 E0= -.42977914E+03  d E =-.181612E-83  mag=    23.9992
O6, 60 atoms: 1 F= -.85948023E+03 E0= -.85948023E+03  d E =-.238921E-28  mag=    48.0002
O7, 30 atoms: 1 F= -.42973749E+03 E0= -.42973749E+03  d E =-.244084E-24  mag=    24.0013
O8, 30 atoms: 1 F= -.42972703E+03 E0= -.42972703E+03  d E =-.538313E-67  mag=    24.0020
O9, 60 atoms: 1 F= -.85879644E+03 E0= -.85879644E+03  d E =-.707529E-39  mag=    47.9995
O10, 60 atoms: 1 F= -.85873694E+03 E0= -.85873694E+03  d E =-.371825E-54  mag=    48.0014
O11, 60 atoms: 1 F= -.85837953E+03 E0= -.85837953E+03  d E =-.414253E-19  mag=    47.9997
O12, 30 atoms: 1 F= -.42831753E+03 E0= -.42830850E+03  d E =-.180447E-01  mag=    23.9999

Orderings in DFT, in meV per atom from the lowest. Those without an earlier name are named O with their rank
| Ordering | Atoms | Space group | Volume (Å³/atom) | Gap in r²SCAN+rVV10 (eV) | DFT | Predicted with it left out |
| --- | --- | --- | --- | --- | --- | --- |
| O1 | 30 | C2/m | 12.34 | 1.102 | 0.00 | 4.59 |
| O2 | 30 | P1 | 12.42 | 1.162 | 4.48 | 5.03 |
| O3 | 30 | C2 | 12.39 | 1.046 | 6.14 | 4.93 |
| O4 | 30 | P-1 | 12.44 | 1.192 | 8.73 | 9.33 |
| O5 | 30 | P1 | 12.51 | 1.204 | 9.03 | 6.73 |
| O6 | 60 | P1 | 12.45 | 0.668 | 10.33 | 5.74 |
| O7 | 30 | P1 | 12.38 | 1.150 | 10.41 | 9.83 |
| O8 | 30 | P1 | 12.44 | 1.119 | 10.76 | 10.21 |
| O9 | 60 | P1 | 12.41 | 0.896 | 21.72 | 28.78 |
| O10 | 60 | P1 | 12.55 | 0.864 | 22.72 | 24.41 |
| O11 | 60 | P1 | 12.29 | 0.737 | 28.67 | 31.16 |
| O12 | 30 | P1 | 12.63 | 0.000 | 58.05 | 43.00 |

## The lowest new orderings as DFT relaxed them

O1: a 4.973, b 4.988, c 17.343, α 86.7, β 83.3, γ 60.1
Ni 0.096 0.999 0.671
Hg 0.553 1.000 0.832
Mn 0.773 0.648 0.663
Mn 0.421 0.351 0.663
O 0.712 0.359 0.723
O 0.437 0.999 0.724
O 0.072 0.639 0.723
O 0.120 0.348 0.606
O 0.775 0.999 0.606
O 0.468 0.651 0.606
Ni 0.900 0.999 0.330
Hg 0.998 0.999 0.501
Mn 0.574 0.648 0.338
Mn 0.223 0.351 0.338
O 0.221 0.999 0.396
O 0.528 0.348 0.395
O 0.924 0.359 0.278
O 0.284 0.639 0.278
O 0.559 0.999 0.277
O 0.876 0.651 0.395
Ni 0.998 1.000 0.001
Hg 0.443 1.000 0.169
Mn 0.674 0.648 0.001
Mn 0.322 0.352 0.001
O 0.620 0.351 0.059
O 0.331 1.000 0.060
O 0.972 0.648 0.059
O 0.024 0.351 0.942
O 0.665 1.000 0.941
O 0.375 0.648 0.942
Energy 0.00 meV per atom.

O2: a 4.972, b 4.980, c 17.473, α 85.5, β 83.8, γ 60.1
Mn 0.111 0.010 0.671
Hg 0.539 0.005 0.833
Mn 0.788 0.659 0.666
Ni 0.439 0.358 0.664
O 0.776 0.339 0.726
O 0.436 0.991 0.725
O 0.066 0.693 0.726
O 0.108 0.346 0.609
O 0.823 0.000 0.608
O 0.459 0.715 0.610
Ni 0.895 0.980 0.329
Hg 0.025 0.980 0.500
Mn 0.571 0.627 0.337
Mn 0.219 0.332 0.336
O 0.222 0.973 0.393
O 0.528 0.321 0.393
O 0.915 0.346 0.277
O 0.275 0.627 0.277
O 0.552 0.986 0.276
O 0.877 0.623 0.393
Ni 0.986 0.009 0.000
Hg 0.437 0.995 0.168
Mn 0.662 0.657 0.001
Mn 0.310 0.361 1.000
O 0.613 0.353 0.058
O 0.324 0.003 0.060
O 0.965 0.650 0.058
O 0.007 0.368 0.942
O 0.648 0.016 0.941
O 0.359 0.665 0.942
Energy 4.48 meV per atom.

O3: a 4.969, b 4.988, c 17.366, α 87.4, β 84.7, γ 60.1
Ni 0.128 0.992 0.671
Hg 0.578 0.012 0.833
Mn 0.804 0.640 0.664
Mn 0.452 0.344 0.663
O 0.749 0.352 0.723
O 0.472 0.993 0.724
O 0.109 0.632 0.723
O 0.146 0.341 0.607
O 0.801 0.992 0.606
O 0.495 0.643 0.607
Ni 0.875 0.992 0.330
Hg 0.002 0.991 0.501
Mn 0.550 0.640 0.338
Mn 0.198 0.345 0.338
O 0.202 0.992 0.395
O 0.508 0.341 0.394
O 0.895 0.351 0.278
O 0.254 0.632 0.278
O 0.530 0.992 0.277
O 0.856 0.644 0.394
Mn 0.991 0.015 0.001
Hg 0.405 0.012 0.168
Ni 0.666 0.665 0.001
Mn 0.314 0.368 0.001
O 0.638 0.320 0.059
O 0.294 0.031 0.059
O 0.991 0.684 0.059
O 0.039 0.319 0.942
O 0.672 0.030 0.942
O 0.322 0.683 0.942
Energy 6.14 meV per atom.

O4: a 4.973, b 4.985, c 17.500, α 89.5, β 84.2, γ 59.9
Mn 0.117 0.981 0.672
Hg 0.546 0.995 0.834
Ni 0.792 0.633 0.665
Mn 0.443 0.332 0.667
O 0.754 0.302 0.727
O 0.422 0.005 0.726
O 0.110 0.657 0.727
O 0.171 0.271 0.611
O 0.820 0.985 0.609
O 0.451 0.639 0.610
Mn 0.879 0.018 0.329
Hg 0.998 0.999 0.501
Mn 0.553 0.667 0.334
Ni 0.203 0.366 0.336
O 0.175 0.014 0.392
O 0.544 0.360 0.391
O 0.886 0.342 0.274
O 0.241 0.696 0.274
O 0.574 0.994 0.275
O 0.825 0.728 0.390
Ni 0.998 0.000 0.001
Hg 0.450 0.005 0.167
Mn 0.674 0.648 1.000
Mn 0.322 0.352 0.001
O 0.618 0.364 0.058
O 0.328 0.011 0.060
O 0.968 0.661 0.058
O 0.028 0.339 0.943
O 0.668 0.989 0.941
O 0.378 0.636 0.943
Energy 8.73 meV per atom.

O5: a 4.972, b 4.979, c 17.574, α 87.4, β 84.6, γ 60.0
Mn 0.130 0.008 0.672
Hg 0.555 0.000 0.834
Ni 0.806 0.659 0.666
Mn 0.455 0.359 0.667
O 0.775 0.317 0.727
O 0.441 0.020 0.726
O 0.131 0.672 0.726
O 0.177 0.309 0.611
O 0.825 0.022 0.610
O 0.458 0.677 0.610
Mn 0.857 0.009 0.329
Hg 0.980 0.036 0.501
Ni 0.530 0.660 0.335
Mn 0.181 0.361 0.334
O 0.148 0.024 0.391
O 0.509 0.311 0.390
O 0.904 0.318 0.274
O 0.192 0.672 0.275
O 0.534 0.021 0.275
O 0.860 0.679 0.391
Ni 0.005 0.983 0.001
Hg 0.439 0.001 0.167
Mn 0.681 0.631 0.001
Mn 0.329 0.336 0.001
O 0.632 0.335 0.058
O 0.342 0.984 0.059
O 0.983 0.632 0.058
O 0.027 0.335 0.943
O 0.669 0.983 0.942
O 0.379 0.631 0.943
Energy 9.03 meV per atom.

O7: a 4.970, b 4.986, c 17.416, α 90.5, β 84.6, γ 60.0
Ni 0.138 0.979 0.672
Hg 0.575 0.020 0.834
Mn 0.815 0.625 0.665
Mn 0.462 0.330 0.665
O 0.751 0.353 0.725
O 0.474 0.993 0.726
O 0.110 0.634 0.725
O 0.165 0.310 0.608
O 0.819 0.963 0.608
O 0.514 0.613 0.608
Mn 0.876 0.988 0.328
Hg 1.000 0.966 0.500
Mn 0.549 0.638 0.333
Ni 0.200 0.337 0.337
O 0.173 0.986 0.392
O 0.541 0.335 0.391
O 0.884 0.308 0.273
O 0.238 0.662 0.273
O 0.572 0.961 0.274
O 0.820 0.703 0.390
Mn 0.981 0.033 0.003
Hg 0.424 0.011 0.167
Ni 0.656 0.682 0.000
Mn 0.304 0.385 0.004
O 0.620 0.355 0.061
O 0.276 0.063 0.061
O 0.970 0.718 0.061
O 0.039 0.320 0.944
O 0.669 0.035 0.944
O 0.318 0.684 0.944
Energy 10.41 meV per atom.

O8: a 4.968, b 4.985, c 17.488, α 90.2, β 84.9, γ 60.0
Mn 0.151 0.982 0.671
Hg 0.569 0.007 0.833
Ni 0.827 0.633 0.664
Mn 0.477 0.333 0.666
O 0.791 0.304 0.726
O 0.458 0.007 0.725
O 0.146 0.659 0.726
O 0.203 0.270 0.610
O 0.852 0.985 0.608
O 0.484 0.638 0.609
Ni 0.854 0.019 0.329
Hg 0.012 0.014 0.500
Mn 0.530 0.667 0.335
Mn 0.177 0.373 0.336
O 0.176 0.031 0.392
O 0.480 0.384 0.392
O 0.881 0.364 0.276
O 0.238 0.646 0.276
O 0.516 0.007 0.275
O 0.829 0.685 0.392
Mn 0.986 0.998 0.001
Hg 0.396 0.013 0.167
Ni 0.661 0.648 1.000
Mn 0.310 0.351 0.002
O 0.628 0.317 0.059
O 0.284 0.025 0.059
O 0.979 0.681 0.059
O 0.041 0.289 0.943
O 0.673 0.002 0.943
O 0.322 0.652 0.943
Energy 10.76 meV per atom.

O12: a 5.028, b 5.044, c 17.599, α 87.8, β 81.2, γ 59.3
Ni 0.130 0.952 0.674
Hg 0.553 0.987 0.833
Mn 0.807 0.599 0.666
Mn 0.456 0.304 0.666
O 0.734 0.323 0.725
O 0.457 0.964 0.726
O 0.092 0.605 0.725
O 0.169 0.288 0.610
O 0.822 0.941 0.610
O 0.517 0.591 0.610
Mn 0.879 0.053 0.329
Hg 0.030 0.969 0.505
Mn 0.545 0.709 0.334
Mn 0.202 0.393 0.334
O 0.203 0.034 0.399
O 0.511 0.395 0.387
O 0.913 0.379 0.277
O 0.258 0.729 0.274
O 0.548 0.035 0.272
O 0.837 0.737 0.387
Ni 0.981 0.996 0.001
Hg 0.433 0.020 0.165
Ni 0.654 0.658 0.001
Mn 0.314 0.342 0.001
O 0.610 0.315 0.058
O 0.302 0.013 0.060
O 0.942 0.678 0.054
O 0.023 0.312 0.948
O 0.659 0.010 0.938
O 0.354 0.656 0.948
Energy 58.05 meV per atom.

## Every temperature

Canonical Monte Carlo (mchammer), cooling 16 boxes of 6×12×2 cells with 1296 shared sites, for about 213 kept sweeps at each temperature. Energies are from the lowest ordering in DFT, and ± is the standard error over the boxes. Vibrations are left out. The random limit has 38.42 meV per atom (its height over the lowest ordering's fitted energy varies by ± 4.50 over refits) and an entropy of 0.1910 k per atom, from which the rest is integrated. Its error grows on cooling, and can take it below zero
| T (K) | Energy (meV/atom) | Heat capacity (k per shared site) | Entropy (k/atom) | Free energy (meV/atom) |
| --- | --- | --- | --- | --- |
| 40000 | 36.59 ± 0.04 | 0.001 ± 0.000 | 0.1907 | −620.70 |
| 16000 | 34.43 ± 0.03 | 0.008 ± 0.000 | 0.1896 | −226.98 |
| 9000 | 32.05 ± 0.03 | 0.022 ± 0.001 | 0.1872 | −113.13 |
| 6000 | 29.73 ± 0.02 | 0.045 ± 0.001 | 0.1835 | −65.13 |
| 4000 | 26.66 ± 0.02 | 0.081 ± 0.003 | 0.1760 | −34.02 |
| 3000 | 23.97 ± 0.02 | 0.132 ± 0.005 | 0.1669 | −19.19 |
| 2400 | 21.31 ± 0.02 | 0.225 ± 0.008 | 0.1553 | −10.82 |
| 2000 | 18.46 ± 0.03 | 0.329 ± 0.011 | 0.1402 | −5.70 |
| 1880 | 17.26 ± 0.02 | 0.432 ± 0.015 | 0.1330 | −4.29 |
| 1808 | 16.31 ± 0.03 | 0.482 ± 0.014 | 0.1270 | −3.48 |
| 1736 | 15.47 ± 0.03 | 0.534 ± 0.021 | 0.1216 | −2.71 |
| 1700 | 14.91 ± 0.03 | 0.561 ± 0.016 | 0.1178 | −2.34 |
| 1663 | 14.32 ± 0.03 | 0.612 ± 0.021 | 0.1137 | −1.97 |
| 1591 | 13.25 ± 0.03 | 0.634 ± 0.019 | 0.1060 | −1.29 |
| 1519 | 11.88 ± 0.03 | 0.732 ± 0.027 | 0.0958 | −0.66 |
| 1450 | 10.54 ± 0.02 | 0.696 ± 0.028 | 0.0853 | −0.12 |
| 1374 | 9.17 ± 0.03 | 0.683 ± 0.030 | 0.0741 | 0.40 |
| 1302 | 7.86 ± 0.03 | 0.643 ± 0.027 | 0.0627 | 0.82 |
| 1229 | 6.68 ± 0.04 | 0.597 ± 0.027 | 0.0518 | 1.19 |
| 1200 | 6.16 ± 0.03 | 0.602 ± 0.050 | 0.0469 | 1.31 |
| 1157 | 5.51 ± 0.04 | 0.501 ± 0.043 | 0.0405 | 1.47 |
| 1050 | 4.08 ± 0.06 | 0.341 ± 0.046 | 0.0254 | 1.78 |
| 900 | 2.89 ± 0.03 | 0.161 ± 0.021 | 0.0112 | 2.02 |
| 780 | 2.50 ± 0.03 | 0.045 ± 0.010 | 0.0057 | 2.11 |
| 680 | 2.32 ± 0.02 | 0.027 ± 0.008 | 0.0029 | 2.15 |
| 600 | 2.21 ± 0.01 | 0.009 ± 0.004 | 0.0009 | 2.16 |
| 520 | 2.19 ± 0.02 | 0.005 ± 0.003 | 0.0005 | 2.17 |
| 450 | 2.16 ± 0.01 | 0.002 ± 0.002 | −0.0002 | 2.17 |
| 390 | 2.16 ± 0.01 | 0.001 ± 0.001 | −0.0003 | 2.17 |
| 340 | 2.15 ± 0.00 | 0.000 ± 0.000 | −0.0005 | 2.17 |
| 300 | 2.15 ± 0.00 | 0.000 ± 0.000 | −0.0005 | 2.16 |
| 260 | 2.15 ± 0.00 | 0.000 ± 0.000 | −0.0005 | 2.16 |
| 225 | 2.15 ± 0.00 | 0.000 ± 0.000 | −0.0005 | 2.16 |
| 195 | 2.15 ± 0.00 | 0.000 ± 0.000 | −0.0005 | 2.16 |
| 170 | 2.15 ± 0.00 | 0.000 ± 0.000 | −0.0005 | 2.16 |
| 145 | 2.15 ± 0.00 | 0.000 ± 0.000 | −0.0005 | 2.16 |
| 125 | 2.15 ± 0.00 | 0.000 ± 0.000 | −0.0005 | 2.16 |
| 105 | 2.15 ± 0.00 | 0.000 ± 0.000 | −0.0005 | 2.16 |
| 90 | 2.15 ± 0.00 | 0.000 ± 0.000 | −0.0005 | 2.16 |
| 75 | 2.15 ± 0.00 | 0.000 ± 0.000 | −0.0005 | 2.15 |
| 62 | 2.15 ± 0.00 | 0.000 ± 0.000 | −0.0005 | 2.15 |
| 50 | 2.15 ± 0.00 | 0.000 ± 0.000 | −0.0005 | 2.15 |
| 40 | 2.15 ± 0.00 | 0.000 ± 0.000 | −0.0005 | 2.15 |

Order of Mn/Ni in those boxes. α is the Warren–Cowley parameter of a shell, with its number of neighbours: negative where unlike neighbours are commoner than by chance. The strongest wave's share of the occupations' variance, and the correlation beyond a quarter of the box along each axis (a root mean square), are near 0 without long-range order. Both leave out the order that comes from each element's preference for kinds of site, which the next table has, so they are also 0 in a crystal that is fully ordered in that way
| T (K) | α at 2.80 Å (0.889) | α at 2.81 Å (0.889) | α at 2.85 Å (0.889) | α at 2.92 Å (0.889) | α at 2.95 Å (1.78) | Strongest wave | Far along a | Far along b | Far along c |
| --- | --- | --- | --- | --- | --- | --- | --- | --- | --- |
| 40000 | −0.019 | −0.021 | −0.007 | −0.022 | −0.025 | 0.027 | 0.03 | 0.03 | 0.03 |
| 16000 | −0.053 | −0.040 | −0.010 | −0.052 | −0.062 | 0.027 | 0.03 | 0.03 | 0.03 |
| 9000 | −0.092 | −0.060 | −0.014 | −0.096 | −0.096 | 0.028 | 0.03 | 0.03 | 0.03 |
| 6000 | −0.132 | −0.062 | −0.013 | −0.152 | −0.138 | 0.028 | 0.03 | 0.03 | 0.03 |
| 4000 | −0.189 | −0.052 | −0.010 | −0.229 | −0.201 | 0.028 | 0.03 | 0.03 | 0.04 |
| 3000 | −0.253 | −0.012 | −0.004 | −0.316 | −0.272 | 0.028 | 0.03 | 0.03 | 0.03 |
| 2400 | −0.344 | 0.064 | 0.000 | −0.413 | −0.362 | 0.028 | 0.03 | 0.03 | 0.03 |
| 2000 | −0.465 | 0.190 | 0.002 | −0.506 | −0.486 | 0.029 | 0.03 | 0.03 | 0.03 |
| 1880 | −0.524 | 0.253 | 0.001 | −0.542 | −0.546 | 0.028 | 0.03 | 0.03 | 0.03 |
| 1808 | −0.579 | 0.313 | 0.003 | −0.562 | −0.601 | 0.027 | 0.03 | 0.03 | 0.03 |
| 1736 | −0.621 | 0.359 | 0.000 | −0.590 | −0.644 | 0.027 | 0.03 | 0.03 | 0.03 |
| 1700 | −0.652 | 0.391 | −0.001 | −0.605 | −0.674 | 0.026 | 0.03 | 0.03 | 0.03 |
| 1663 | −0.687 | 0.427 | −0.002 | −0.620 | −0.707 | 0.026 | 0.03 | 0.02 | 0.03 |
| 1591 | −0.751 | 0.495 | −0.006 | −0.645 | −0.770 | 0.024 | 0.02 | 0.02 | 0.03 |
| 1519 | −0.831 | 0.578 | −0.008 | −0.679 | −0.849 | 0.022 | 0.02 | 0.02 | 0.02 |
| 1450 | −0.912 | 0.662 | −0.011 | −0.711 | −0.927 | 0.019 | 0.02 | 0.02 | 0.02 |
| 1374 | −0.990 | 0.740 | −0.018 | −0.756 | −1.001 | 0.017 | 0.02 | 0.02 | 0.02 |
| 1302 | −1.055 | 0.806 | −0.025 | −0.812 | −1.066 | 0.014 | 0.01 | 0.01 | 0.01 |
| 1229 | −1.112 | 0.861 | −0.035 | −0.873 | −1.120 | 0.011 | 0.01 | 0.01 | 0.01 |
| 1200 | −1.134 | 0.882 | −0.040 | −0.904 | −1.141 | 0.010 | 0.01 | 0.01 | 0.01 |
| 1157 | −1.159 | 0.906 | −0.049 | −0.951 | −1.164 | 0.009 | 0.01 | 0.01 | 0.01 |
| 1050 | −1.202 | 0.949 | −0.075 | −1.072 | −1.206 | 0.005 | 0.01 | 0.01 | 0.01 |
| 900 | −1.235 | 0.982 | −0.103 | −1.179 | −1.236 | 0.002 | 0.00 | 0.00 | 0.00 |
| 780 | −1.243 | 0.991 | −0.115 | −1.218 | −1.243 | 0.000 | 0.00 | 0.00 | 0.00 |
| 680 | −1.248 | 0.997 | −0.119 | −1.231 | −1.248 | 0.000 | 0.00 | 0.00 | 0.00 |
| 600 | −1.249 | 0.999 | −0.123 | −1.243 | −1.249 | 0.000 | 0.00 | 0.00 | 0.00 |
| 520 | −1.249 | 0.999 | −0.124 | −1.246 | −1.249 | 0.000 | 0.00 | 0.00 | 0.00 |
| 450 | −1.250 | 1.000 | −0.125 | −1.249 | −1.250 | 0.000 | 0.00 | 0.00 | 0.00 |
| 390 | −1.250 | 1.000 | −0.125 | −1.249 | −1.250 | 0.000 | 0.00 | 0.00 | 0.00 |
| 340 | −1.250 | 1.000 | −0.125 | −1.250 | −1.250 | 0.000 | 0.00 | 0.00 | 0.00 |
| 300 | −1.250 | 1.000 | −0.125 | −1.250 | −1.250 | 0.000 | 0.00 | 0.00 | 0.00 |
| 260 | −1.250 | 1.000 | −0.125 | −1.250 | −1.250 | 0.000 | 0.00 | 0.00 | 0.00 |
| 225 | −1.250 | 1.000 | −0.125 | −1.250 | −1.250 | 0.000 | 0.00 | 0.00 | 0.00 |
| 195 | −1.250 | 1.000 | −0.125 | −1.250 | −1.250 | 0.000 | 0.00 | 0.00 | 0.00 |
| 170 | −1.250 | 1.000 | −0.125 | −1.250 | −1.250 | 0.000 | 0.00 | 0.00 | 0.00 |
| 145 | −1.250 | 1.000 | −0.125 | −1.250 | −1.250 | 0.000 | 0.00 | 0.00 | 0.00 |
| 125 | −1.250 | 1.000 | −0.125 | −1.250 | −1.250 | 0.000 | 0.00 | 0.00 | 0.00 |
| 105 | −1.250 | 1.000 | −0.125 | −1.250 | −1.250 | 0.000 | 0.00 | 0.00 | 0.00 |
| 90 | −1.250 | 1.000 | −0.125 | −1.250 | −1.250 | 0.000 | 0.00 | 0.00 | 0.00 |
| 75 | −1.250 | 1.000 | −0.125 | −1.250 | −1.250 | 0.000 | 0.00 | 0.00 | 0.00 |
| 62 | −1.250 | 1.000 | −0.125 | −1.250 | −1.250 | 0.000 | 0.00 | 0.00 | 0.00 |
| 50 | −1.250 | 1.000 | −0.125 | −1.250 | −1.250 | 0.000 | 0.00 | 0.00 | 0.00 |
| 40 | −1.250 | 1.000 | −0.125 | −1.250 | −1.250 | 0.000 | 0.00 | 0.00 | 0.00 |

The three sizes side by side, as 4×6×1 / 6×6×2 / 6×12×2 cells, with about 2667 / 657 / 213 kept sweeps at each temperature. A larger box whose energy stays above a smaller one's may have fallen out of equilibrium, and its entropy is then too high
| T (K) | Energy (meV/atom) | Heat capacity (k per shared site) | Strongest wave of Mn/Ni |
| --- | --- | --- | --- |
| 40000 | 36.33 / 36.56 / 36.59 | 0.00 / 0.00 / 0.00 | 0.13 / 0.05 / 0.03 |
| 16000 | 34.23 / 34.40 / 34.43 | 0.01 / 0.01 / 0.01 | 0.13 / 0.05 / 0.03 |
| 9000 | 31.84 / 32.02 / 32.05 | 0.02 / 0.02 / 0.02 | 0.13 / 0.05 / 0.03 |
| 6000 | 29.51 / 29.67 / 29.73 | 0.04 / 0.04 / 0.05 | 0.13 / 0.05 / 0.03 |
| 4000 | 26.54 / 26.66 / 26.66 | 0.08 / 0.08 / 0.08 | 0.13 / 0.05 / 0.03 |
| 3000 | 23.83 / 23.93 / 23.97 | 0.14 / 0.13 / 0.13 | 0.13 / 0.05 / 0.03 |
| 2400 | 21.18 / 21.26 / 21.31 | 0.21 / 0.22 / 0.23 | 0.13 / 0.05 / 0.03 |
| 2000 | 18.26 / 18.41 / 18.46 | 0.36 / 0.35 / 0.33 | 0.12 / 0.05 / 0.03 |
| 1880 | 17.01 / 17.23 / 17.26 | 0.42 / 0.43 / 0.43 | 0.12 / 0.05 / 0.03 |
| 1808 | 16.30 / 16.35 / 16.31 | 0.48 / 0.47 / 0.48 | 0.12 / 0.05 / 0.03 |
| 1736 | 15.26 / 15.38 / 15.47 | 0.55 / 0.54 / 0.53 | 0.11 / 0.05 / 0.03 |
| 1700 | 14.85 / 14.87 / 14.91 | 0.56 / 0.56 / 0.56 | 0.11 / 0.05 / 0.03 |
| 1663 | 14.23 / 14.38 / 14.32 | 0.59 / 0.61 / 0.61 | 0.10 / 0.04 / 0.03 |
| 1591 | 12.99 / 13.15 / 13.25 | 0.65 / 0.68 / 0.63 | 0.10 / 0.04 / 0.02 |
| 1519 | 11.80 / 11.84 / 11.88 | 0.69 / 0.70 / 0.73 | 0.09 / 0.04 / 0.02 |
| 1450 | 10.40 / 10.55 / 10.54 | 0.81 / 0.73 / 0.70 | 0.08 / 0.03 / 0.02 |
| 1374 | 8.86 / 9.04 / 9.17 | 0.73 / 0.74 / 0.68 | 0.06 / 0.03 / 0.02 |
| 1302 | 7.57 / 7.72 / 7.86 | 0.69 / 0.65 / 0.64 | 0.05 / 0.02 / 0.01 |
| 1229 | 6.36 / 6.53 / 6.68 | 0.59 / 0.64 / 0.60 | 0.04 / 0.02 / 0.01 |
| 1200 | 5.88 / 6.07 / 6.16 | 0.61 / 0.60 / 0.60 | 0.04 / 0.02 / 0.01 |
| 1157 | 5.31 / 5.50 / 5.51 | 0.56 / 0.58 / 0.50 | 0.03 / 0.02 / 0.01 |
| 1050 | 3.93 / 4.03 / 4.08 | 0.44 / 0.40 / 0.34 | 0.02 / 0.01 / 0.00 |
| 900 | 2.67 / 2.89 / 2.89 | 0.19 / 0.19 / 0.16 | 0.00 / 0.00 / 0.00 |
| 780 | 2.24 / 2.30 / 2.50 | 0.04 / 0.07 / 0.05 | 0.00 / 0.00 / 0.00 |
| 680 | 2.17 / 2.22 / 2.32 | 0.01 / 0.02 / 0.03 | 0.00 / 0.00 / 0.00 |
| 600 | 2.18 / 2.16 / 2.21 | 0.02 / 0.00 / 0.01 | 0.00 / 0.00 / 0.00 |
| 520 | 2.15 / 2.15 / 2.19 | 0.00 / 0.00 / 0.00 | 0.00 / 0.00 / 0.00 |
| 450 | 2.16 / 2.15 / 2.16 | 0.01 / 0.00 / 0.00 | 0.00 / 0.00 / 0.00 |
| 390 | 2.15 / 2.15 / 2.16 | 0.00 / 0.00 / 0.00 | 0.00 / 0.00 / 0.00 |
| 340 | 2.15 / 2.15 / 2.15 | 0.00 / 0.00 / 0.00 | 0.00 / 0.00 / 0.00 |
| 300 | 2.15 / 2.15 / 2.15 | 0.00 / 0.00 / 0.00 | 0.00 / 0.00 / 0.00 |
| 260 | 2.15 / 2.15 / 2.15 | 0.00 / 0.00 / 0.00 | 0.00 / 0.00 / 0.00 |
| 225 | 2.15 / 2.15 / 2.15 | 0.00 / 0.00 / 0.00 | 0.00 / 0.00 / 0.00 |
| 195 | 2.15 / 2.15 / 2.15 | 0.00 / 0.00 / 0.00 | 0.00 / 0.00 / 0.00 |
| 170 | 2.15 / 2.15 / 2.15 | 0.00 / 0.00 / 0.00 | 0.00 / 0.00 / 0.00 |
| 145 | 2.15 / 2.15 / 2.15 | 0.00 / 0.00 / 0.00 | 0.00 / 0.00 / 0.00 |
| 125 | 2.15 / 2.15 / 2.15 | 0.00 / 0.00 / 0.00 | 0.00 / 0.00 / 0.00 |
| 105 | 2.15 / 2.15 / 2.15 | 0.00 / 0.00 / 0.00 | 0.00 / 0.00 / 0.00 |
| 90 | 2.15 / 2.15 / 2.15 | 0.00 / 0.00 / 0.00 | 0.00 / 0.00 / 0.00 |
| 75 | 2.15 / 2.15 / 2.15 | 0.00 / 0.00 / 0.00 | 0.00 / 0.00 / 0.00 |
| 62 | 2.15 / 2.15 / 2.15 | 0.00 / 0.00 / 0.00 | 0.00 / 0.00 / 0.00 |
| 50 | 2.15 / 2.15 / 2.15 | 0.00 / 0.00 / 0.00 | 0.00 / 0.00 / 0.00 |
| 40 | 2.15 / 2.15 / 2.15 | 0.00 / 0.00 / 0.00 | 0.00 / 0.00 / 0.00 |
